# Thermoelectric transport: Li4Fe2SnBr14, polymorph S27

The nominal charges in Li4Fe2SnBr14 are Li +1, Fe +3, Sn +4 and Br -1.

Seebeck coefficient from the bands alone at 300 K, by net doping, for S27 with a gap of 1.89 eV, in μV/K (VASP, r²SCAN+U without spin–orbit coupling; BoltzTraP2; ± is the largest change with a tenth of the k-points left out)
| State | Carriers | 10¹⁸ per cm³ | 10¹⁹ | 10²⁰ | 10¹⁹, with the rate following the density of states |
| --- | --- | --- | --- | --- | --- |
| S27 | holes (too heavy for band transport) | +697 | +499 ± 3 | +301 | +468 |
| S27 | electrons (too heavy for band transport) | −735 | −536 ± 2 | −337 | −556 |

Spins
U − J is 2.2 eV on Fe d, as fixed by matching HSE06's moment in this compound. The moments were started opposed, as in the lowest of the calculated orders that fit this cell, and the cell ended with 0.0 μB. That state is kept at every temperature.

No power factor or zT
Neither is given for holes and electrons, since their scattering wasn't calculated.
